# A molecule's splitting by DFT for SiNi: In2Ni3Si3

Its self-consistent runs, the preliminary ones and those for corrections included. Energies and band edges depend on the program, functional, cutoff and k-points. A gap that is reported also takes in k-points off these meshes. This build of our DFT code has its own zero of energy, so its totals and levels can't be compared with an earlier build's, and its gaps can differ too
| Program | Functional | Cutoff (eV) | Cell | Å³/atom | k-points | Energy (eV) | Band edges on its mesh (eV) | Pressure (GPa) | Largest force (eV/Å) |
| --- | --- | --- | --- | --- | --- | --- | --- | --- | --- |
| Our DFT code | r2scan | 500 | Ni4Si4 | 11.814 | 24 | −59.40992 |  | 1.382 | 0.0579 |
| Our DFT code | r2scan | 500 | Ni4Si4 | 11.895 | 81 | −59.43468 |  | 0.013 | 0.0023 |
| Our DFT code | r2scan | 500 | Ni4Si4 | 11.895 | 168 | −59.42654 |  | 0.027 | 0.0065 |
| Our DFT code | r2scan | 500 | Si12Ni12 | 29.880 | 20 | −171.26845 |  | 0.190 | 0.0069 |
| Our DFT code | r2scan | 500 | O1H2 | 650.000 | 1 | −40.10594 | −7.6163 −0.3877 | −0.000 | 0.0005 |
| Our DFT code | r2scan | 500 | Si12Ni12O1H2 | 26.560 | 11 | −211.50926 |  | 0.163 | 0.3210 |
| Our DFT code | r2scan | 500 | Si12Ni12 | 29.880 | 9 | −171.28365 | −4.7381 −4.7266 | 0.190 | 0.0239 |
| Our DFT code | r2scan | 500 | Si12Ni12O1H2 | 26.560 | 11 | −211.36264 |  | 0.221 | 0.3722 |
| Our DFT code | r2scan | 500 | Si12Ni12O1H2 | 26.560 | 11 | −211.48029 |  | −0.118 | 0.2132 |
| Our DFT code | r2scan | 500 | Si12Ni12O1H2 | 26.560 | 11 | −211.38733 |  | 0.162 | 0.3061 |
| Our DFT code | r2scan | 500 | Si12Ni12O1H2 | 26.560 | 11 | −211.33451 |  | −0.093 | 0.2379 |
| Our DFT code | r2scan | 500 | Si12Ni12O1H2 | 26.560 | 11 | −211.40447 |  | 0.239 | 0.2927 |
| Our DFT code | r2scan | 500 | Si12Ni12O1H2 | 26.560 | 11 | −211.52532 |  | 0.156 | 0.3468 |
| Our DFT code | r2scan | 500 | Si12Ni12O1H2 | 26.560 | 11 | −211.52571 |  | 0.187 | 0.3517 |
| Our DFT code | r2scan | 500 | Si12Ni12O1H2 | 26.560 | 11 | −211.60776 |  | 0.125 | 1.1659 |
| Our DFT code | r2scan | 500 | Si12Ni12O1H2 | 26.560 | 11 | −211.48998 |  | −0.058 | 0.2068 |
| Our DFT code | r2scan | 500 | Si12Ni12O1H2 | 26.560 | 11 | −211.49059 |  | −0.037 | 0.1962 |
| Our DFT code | r2scan | 500 | Si12Ni12O1H2 | 26.560 | 11 | −211.57822 |  | −0.058 | 1.0725 |
| Our DFT code | r2scan | 500 | Si12Ni12O1H2 | 26.560 | 11 | −211.46755 | −4.6228 −4.6211 | 0.143 | 0.2165 |
| Our DFT code | r2scan | 500 | Si12Ni12O1H2 | 26.560 | 11 | −211.48198 | −4.6254 −4.6186 | 0.085 | 0.0795 |
| Our DFT code | r2scan | 500 | Si12Ni12O1H2 | 26.560 | 11 | −211.49930 | −4.5586 −4.5579 | 0.059 | 0.0964 |
| Our DFT code | r2scan | 500 | Si12Ni12O1H2 | 26.560 | 11 | −211.51915 |  | 0.042 | 0.1151 |
| Our DFT code | r2scan | 500 | Si12Ni12O1H2 | 26.560 | 11 | −211.53901 |  | 0.019 | 0.1457 |
| Our DFT code | r2scan | 500 | Si12Ni12O1H2 | 26.560 | 11 | −211.56292 |  | −0.034 | 0.2112 |
| Our DFT code | r2scan | 500 | Si12Ni12O1H2 | 26.560 | 11 | −211.60321 |  | −0.117 | 0.2988 |
| Our DFT code | r2scan | 500 | Si12Ni12O1H2 | 26.560 | 11 | −211.63444 |  | −0.166 | 0.3002 |
| Our DFT code | r2scan | 500 | Si12Ni12O1H2 | 26.560 | 11 | −211.68991 |  | −0.128 | 0.2845 |
| Our DFT code | r2scan | 500 | Si12Ni12O1H2 | 26.560 | 11 | −211.74408 |  | −0.074 | 0.2968 |
| Our DFT code | r2scan | 500 | Si12Ni12O1H2 | 26.560 | 11 | −211.81165 |  | −0.012 | 0.2900 |
| Our DFT code | r2scan | 500 | Si12Ni12O1H2 | 26.560 | 11 | −211.81138 |  | 0.078 | 0.2967 |
| Our DFT code | r2scan | 500 | Si12Ni12O1H2 | 26.560 | 11 | −211.84426 |  | 0.180 | 0.2808 |
| Our DFT code | r2scan | 500 | Si12Ni12O1H2 | 26.560 | 11 | −211.85887 |  | 0.205 | 0.2766 |
| Our DFT code | r2scan | 500 | Si12Ni12O1H2 | 26.560 | 11 | −211.85846 |  | 0.215 | 0.2857 |
| Our DFT code | r2scan | 500 | Si12Ni12O1H2 | 26.560 | 11 | −211.69257 |  | 0.293 | 0.2669 |
| Our DFT code | r2scan | 500 | Si12Ni12O1H2 | 26.560 | 11 | −211.52161 |  | 0.287 | 0.2127 |
| Our DFT code | r2scan | 500 | Si12Ni12O1H2 | 26.560 | 11 | −211.51678 |  | 0.228 | 0.0945 |
| Our DFT code | r2scan | 500 | Si12Ni12O1H2 | 26.560 | 11 | −211.46329 | −4.4061 −4.3973 | 0.303 | 0.1600 |
| Our DFT code | r2scan | 500 | Si12Ni12O1H2 | 26.560 | 11 | −211.86979 |  | 0.208 | 0.2626 |
| Our DFT code | r2scan | 500 | Si12Ni12O1H2 | 26.560 | 11 | −213.49781 |  | 0.295 | 0.1650 |
| Our DFT code | r2scan | 500 | Si12Ni12O1H2 | 26.560 | 29 | −211.50220 |  | 0.193 | 0.3473 |
| Our DFT code | r2scan | 500 | Si12Ni12 | 29.880 | 20 | −171.26267 |  | 0.192 | 0.0127 |
| Our DFT code | r2scan | 500 | Si12Ni12O1H2 | 26.560 | 29 | −211.85441 |  | 0.210 | 0.2512 |
| Our DFT code | r2scan | 500 | Si12Ni12O1H2 | 26.560 | 29 | −213.47794 |  | 0.302 | 0.1527 |

Further known sources of error: the slab's atoms that were held still.
